# A search under pressure: Tl2GaRhF6

DFT here is VASP in r²SCAN+rVV10.

S4 at 12 GPa, as DFT relaxed it:
P-1; a 5.110, b 9.786, c 10.761, α 76.3, β 87.6, γ 86.7
Tl 2i 0.438 0.065 0.206
Tl 2i 0.031 0.708 0.843
Tl 2i 0.414 0.736 0.234
Tl 2i 0.456 0.714 0.622
Ga 1g 0.000 0.500 0.500
Ga 1b 0.000 0.000 0.500
Ga 1a 0.000 0.000 0.000
Ga 1e 0.500 0.500 0.000
Rh 2i 0.825 0.823 0.312
Rh 2i 0.019 0.348 0.816
F 2i 0.771 0.660 0.459
F 2i 0.181 0.885 0.400
F 2i 0.941 0.995 0.176
F 2i 0.914 0.833 0.613
F 2i 0.709 0.398 0.538
F 2i 0.309 0.008 0.584
F 2i 0.127 0.184 0.965
F 2i 0.835 0.479 0.931
F 2i 0.972 0.524 0.672
F 2i 0.368 0.480 0.842
F 2i 0.674 0.083 0.971
F 2i 0.492 0.309 0.060
Tl has 5 to 9 F at 2.45–3.05 Å; Ga has 6 F at 1.82–1.92 Å; Rh has 4 F at 1.98–2.33 Å; Rh–Rh contacts of 2.49 Å; Tl–Rh contacts of 2.52–2.56 Å.

VASP's OSZICAR for S4 at 12 GPa, and the stress from its OUTCAR, to which the script adds a correction for the finite basis (the Pulay stress):
       N       E                     dE             d eps       ncg     rms          rms(c)
DAV:   1    -0.705386166393E+03   -0.70539E+03   -0.81459E+00 17112   0.215E+01    0.488E+00
DAV:   2    -0.705414001055E+03   -0.27835E-01   -0.32323E+00 16416   0.154E+01    0.528E+00
DAV:   3    -0.705184425954E+03    0.22958E+00   -0.10987E+00 18968   0.618E+00    0.267E+00
DAV:   4    -0.705179903829E+03    0.45221E-02   -0.18899E-01 22008   0.221E+00    0.240E+00
DAV:   5    -0.705182422110E+03   -0.25183E-02   -0.37009E-02 22040   0.788E-01    0.236E+00
DAV:   6    -0.705182370624E+03    0.51486E-04   -0.10487E-02 22384   0.437E-01    0.193E+00
DAV:   7    -0.705173013462E+03    0.93572E-02   -0.17476E-02 21576   0.787E-01    0.973E-01
DAV:   8    -0.705175455395E+03   -0.24419E-02   -0.62027E-03 19888   0.421E-01    0.248E-01
DAV:   9    -0.705175518743E+03   -0.63348E-04   -0.95868E-04 22160   0.108E-01    0.226E-01
DAV:  10    -0.705175773428E+03   -0.25469E-03   -0.23427E-04 17112   0.681E-02    0.262E-01
DAV:  11    -0.705175166447E+03    0.60698E-03   -0.22764E-04 17504   0.131E-01    0.280E-01
DAV:  12    -0.705174578987E+03    0.58746E-03   -0.14393E-04 17336   0.684E-02    0.460E-01
DAV:  13    -0.705175681892E+03   -0.11029E-02   -0.97454E-05 13904   0.966E-02    0.205E-01
DAV:  14    -0.705178228985E+03   -0.25471E-02   -0.16114E-03 20672   0.317E-01    0.123E+00
DAV:  15    -0.705177440735E+03    0.78825E-03   -0.25762E-04 19184   0.124E-01    0.744E-01
DAV:  16    -0.705176529294E+03    0.91144E-03   -0.26027E-04 17040   0.103E-01    0.366E-01
DAV:  17    -0.705176755466E+03   -0.22617E-03   -0.22576E-05 10056   0.515E-02    0.463E-01
DAV:  18    -0.705176700187E+03    0.55279E-04   -0.63691E-06  8736   0.179E-02    0.428E-01
DAV:  19    -0.705176378385E+03    0.32180E-03   -0.60478E-06  8832   0.268E-02    0.260E-01
DAV:  20    -0.705176068990E+03    0.30940E-03   -0.28709E-05  9672   0.325E-02    0.144E-01
DAV:  21    -0.705176009850E+03    0.59140E-04   -0.79351E-06  8872   0.167E-02    0.113E-01
DAV:  22    -0.705175951808E+03    0.58042E-04   -0.54942E-06  8816   0.161E-02    0.818E-02
DAV:  23    -0.705175890777E+03    0.61031E-04   -0.52330E-06  8752   0.143E-02    0.501E-02
DAV:  24    -0.705175843437E+03    0.47339E-04   -0.42958E-06  8648   0.132E-02    0.292E-02
DAV:  25    -0.705175828918E+03    0.14519E-04   -0.39265E-06  8544   0.111E-02    0.263E-02
DAV:  26    -0.705175845802E+03   -0.16884E-04   -0.34061E-06  8384   0.992E-03    0.389E-02
DAV:  27    -0.705175825374E+03    0.20428E-04   -0.33516E-06  8184   0.975E-03    0.350E-02
DAV:  28    -0.705175809986E+03    0.15388E-04   -0.29022E-06  8264   0.973E-03    0.334E-02
DAV:  29    -0.705175809517E+03    0.46925E-06   -0.26159E-06  8216   0.773E-03
   1 F= -.70517581E+03 E0= -.70517581E+03  d E =-.106708E-89
  in kB     114.16387   114.79144   114.68404     0.25830    -0.07012     0.11699
  external pressure =      114.55 kB  Pullay stress =        0.00 kB

S1 at 12 GPa, as DFT relaxed it:
P-1; a 5.167, b 9.819, c 10.828, α 104.3, β 95.5, γ 91.6
Tl 2i 0.534 0.942 0.206
Tl 2i 0.957 0.294 0.847
Tl 2i 0.516 0.271 0.238
Tl 2i 0.557 0.273 0.609
Ga 1g 0.000 0.500 0.500
Ga 1b 0.000 0.000 0.500
Ga 1a 0.000 0.000 0.000
Ga 1e 0.500 0.500 0.000
Rh 2i 0.121 0.180 0.317
Rh 2i 0.047 0.661 0.816
F 2i 0.180 0.335 0.475
F 2i 0.802 0.118 0.414
F 2i 0.023 0.003 0.176
F 2i 0.100 0.156 0.634
F 2i 0.321 0.593 0.546
F 2i 0.700 0.966 0.573
F 2i 0.161 0.828 0.969
F 2i 0.169 0.531 0.936
F 2i 0.979 0.485 0.671
F 2i 0.645 0.532 0.854
F 2i 0.316 0.096 0.023
F 2i 0.555 0.688 0.084
Tl has 4 to 9 F at 2.45–3.02 Å; Ga has 6 F at 1.83–1.92 Å; Rh has 3 or 4 F at 1.98–2.24 Å; Tl–Rh contacts of 2.49–2.52 Å; Rh–Rh contacts of 2.49 Å.

VASP's OSZICAR for S1 at 12 GPa, and the stress from its OUTCAR, to which the script adds a correction for the finite basis (the Pulay stress):
       N       E                     dE             d eps       ncg     rms          rms(c)
DAV:   1    -0.705809503744E+03   -0.70581E+03   -0.82683E+00 17248   0.222E+01    0.519E+00
DAV:   2    -0.705780303063E+03    0.29201E-01   -0.32236E+00 16336   0.157E+01    0.494E+00
DAV:   3    -0.705591516310E+03    0.18879E+00   -0.99642E-01 19648   0.610E+00    0.267E+00
DAV:   4    -0.705581639370E+03    0.98769E-02   -0.16739E-01 21800   0.230E+00    0.224E+00
DAV:   5    -0.705582479503E+03   -0.84013E-03   -0.39385E-02 22384   0.843E-01    0.191E+00
DAV:   6    -0.705579843302E+03    0.26362E-02   -0.17692E-02 21816   0.773E-01    0.645E-01
DAV:   7    -0.705577915750E+03    0.19276E-02   -0.83555E-03 20664   0.510E-01    0.167E-01
DAV:   8    -0.705578153759E+03   -0.23801E-03   -0.27757E-03 22128   0.212E-01    0.221E-01
DAV:   9    -0.705577814766E+03    0.33899E-03   -0.82782E-04 19952   0.981E-02    0.140E-01
DAV:  10    -0.705577254670E+03    0.56010E-03   -0.37043E-04 16336   0.596E-02    0.786E-02
DAV:  11    -0.705577671018E+03   -0.41635E-03   -0.11305E-04 14536   0.766E-02    0.116E-01
DAV:  12    -0.705577685654E+03   -0.14636E-04   -0.26673E-05 10472   0.228E-02    0.130E-01
DAV:  13    -0.705577785023E+03   -0.99369E-04   -0.88353E-06  9824   0.170E-02    0.181E-01
DAV:  14    -0.705577633845E+03    0.15118E-03   -0.46086E-06  9384   0.170E-02    0.102E-01
DAV:  15    -0.705577520073E+03    0.11377E-03   -0.52378E-06  9384   0.151E-02    0.477E-02
DAV:  16    -0.705577451341E+03    0.68733E-04   -0.45212E-06  9304   0.125E-02    0.207E-02
DAV:  17    -0.705577433738E+03    0.17603E-04   -0.39643E-06  9240   0.121E-02    0.186E-02
DAV:  18    -0.705577394305E+03    0.39433E-04   -0.37014E-06  9032   0.114E-02    0.238E-02
DAV:  19    -0.705577339210E+03    0.55095E-04   -0.14762E-05  9344   0.101E-02    0.280E-02
DAV:  20    -0.705577339291E+03   -0.80683E-07   -0.31032E-06  8840   0.117E-02
   1 F= -.70557734E+03 E0= -.70557734E+03  d E =-.570212E-33
  in kB     114.76857   115.54550   115.07117     0.26552     0.04814    -0.09853
  external pressure =      115.13 kB  Pullay stress =        0.00 kB

S204 at 12 GPa, as DFT relaxed it:
P21/c; a 10.408, b 4.873, c 5.189, α 90.0, β 100.4, γ 90.0
Tl 4e 0.220 0.430 0.409
Ga 2d 0.500 0.000 0.500
Rh 2c 0.000 0.500 0.000
F 4e 0.932 0.351 0.311
F 4e 0.537 0.672 0.695
F 4e 0.672 0.098 0.581
Tl has 7 F at 2.55–2.98 Å; Ga has 6 F at 1.82–1.89 Å; Rh has 4 F at 2.01–2.03 Å.

VASP's OSZICAR for S204 at 12 GPa, and the stress from its OUTCAR, to which the script adds a correction for the finite basis (the Pulay stress):
       N       E                     dE             d eps       ncg     rms          rms(c)
DAV:   1    -0.352392027759E+03   -0.35239E+03   -0.41562E+00  8624   0.187E+01    0.340E+00
DAV:   2    -0.352238179332E+03    0.15385E+00   -0.14899E+00  8976   0.131E+01    0.239E+00
DAV:   3    -0.352229859390E+03    0.83199E-02   -0.24739E-01 11448   0.367E+00    0.189E+00
DAV:   4    -0.352231294505E+03   -0.14351E-02   -0.31650E-02 12000   0.987E-01    0.183E+00
DAV:   5    -0.352232067132E+03   -0.77263E-03   -0.87467E-03 11696   0.572E-01    0.131E+00
DAV:   6    -0.352228052041E+03    0.40151E-02   -0.78229E-03 12208   0.658E-01    0.457E-01
DAV:   7    -0.352228559890E+03   -0.50785E-03   -0.37927E-03 10848   0.377E-01    0.140E-01
DAV:   8    -0.352228571886E+03   -0.11996E-04   -0.42736E-04 11280   0.102E-01    0.174E-01
DAV:   9    -0.352228836900E+03   -0.26501E-03   -0.10293E-04  8624   0.604E-02    0.273E-01
DAV:  10    -0.352229025288E+03   -0.18839E-03   -0.20199E-04  9800   0.117E-01    0.355E-01
DAV:  11    -0.352228883523E+03    0.14176E-03   -0.42352E-05  7984   0.511E-02    0.255E-01
DAV:  12    -0.352228862162E+03    0.21360E-04   -0.56747E-06  5312   0.189E-02    0.240E-01
DAV:  13    -0.352228704297E+03    0.15787E-03   -0.10953E-05  5696   0.263E-02    0.146E-01
DAV:  14    -0.352228535562E+03    0.16874E-03   -0.14794E-05  6352   0.197E-02    0.487E-02
DAV:  15    -0.352228528278E+03    0.72846E-05   -0.36671E-06  5096   0.183E-02    0.432E-02
DAV:  16    -0.352228471313E+03    0.56964E-04   -0.28172E-06  5088   0.129E-02    0.107E-02
DAV:  17    -0.352228470504E+03    0.80926E-06   -0.23910E-06  4960   0.128E-02
   1 F= -.35222847E+03 E0= -.35222847E+03  d E =-.149576E-32
  in kB     114.64344   114.49322   114.69394     0.00000     0.00000    -0.08794
  external pressure =      114.61 kB  Pullay stress =        0.00 kB

TlGaF4 at 12 GPa, as DFT relaxed it:
C2/c; a 13.004, b 4.914, c 4.929, α 90.0, β 111.9, γ 90.0
Tl 4e 0.000 0.294 0.750
Ga 4d 0.250 0.750 0.000
F 8f 0.394 0.644 0.105
F 8f 0.289 0.083 0.868
Tl has 6 F at 2.51–2.75 Å; Ga has 6 F at 1.82–1.90 Å.

VASP's OSZICAR for TlGaF4 at 12 GPa, and the stress from its OUTCAR, to which the script adds a correction for the finite basis (the Pulay stress):
       N       E                     dE             d eps       ncg     rms          rms(c)
DAV:   1    -0.180724976046E+03   -0.18072E+03   -0.19324E+00 11022   0.159E+01    0.129E+00
DAV:   2    -0.180723849383E+03    0.11267E-02   -0.29123E-01 13976   0.561E+00    0.165E+00
DAV:   3    -0.180725687521E+03   -0.18381E-02   -0.33826E-02 13796   0.128E+00    0.159E+00
DAV:   4    -0.180726725862E+03   -0.10383E-02   -0.15112E-02 13488   0.141E+00    0.782E-01
DAV:   5    -0.180723464140E+03    0.32617E-02   -0.67577E-03 14408   0.684E-01    0.342E-01
DAV:   6    -0.180723902961E+03   -0.43882E-03   -0.22152E-03 13464   0.580E-01    0.228E-01
DAV:   7    -0.180724043821E+03   -0.14086E-03   -0.36935E-04 12200   0.159E-01    0.338E-01
DAV:   8    -0.180723844961E+03    0.19886E-03   -0.21396E-04 14224   0.165E-01    0.225E-01
DAV:   9    -0.180723724901E+03    0.12006E-03   -0.58940E-05 12408   0.505E-02    0.168E-01
DAV:  10    -0.180723653778E+03    0.71123E-04   -0.15517E-05  9736   0.271E-02    0.137E-01
DAV:  11    -0.180723492003E+03    0.16178E-03   -0.11088E-05  8582   0.219E-02    0.461E-02
DAV:  12    -0.180723462077E+03    0.29926E-04   -0.31752E-06  6774   0.182E-02    0.272E-02
DAV:  13    -0.180723438269E+03    0.23808E-04   -0.18081E-06  6318   0.122E-02    0.158E-02
DAV:  14    -0.180723431321E+03    0.69476E-05   -0.13022E-06  6092   0.111E-02    0.152E-02
DAV:  15    -0.180723434724E+03   -0.34025E-05   -0.10699E-06  6144   0.835E-03
   1 F= -.18072343E+03 E0= -.18072343E+03  d E =-.192774E-18
  in kB     114.72041   115.14308   114.48385     0.00000     0.00000     0.06867
  external pressure =      114.78 kB  Pullay stress =        0.00 kB

Tl3RhF6 at 12 GPa, as DFT relaxed it:
P21; a 7.200, b 4.506, c 8.116, α 90.0, β 101.3, γ 90.0
Tl 2a 0.836 0.249 0.605
Tl 2a 0.201 0.755 0.978
Tl 2a 0.610 0.760 0.282
Rh 2a 0.331 0.420 0.220
F 2a 0.898 0.643 0.825
F 2a 0.887 0.685 0.488
F 2a 0.224 0.673 0.695
F 2a 0.879 0.672 0.155
F 2a 0.442 0.147 0.415
F 2a 0.546 0.648 0.929
Tl has 5 or 6 F at 2.18–2.67 Å; Rh has 3 F at 2.04 Å; Tl–Rh contacts of 2.50–2.51 Å.

VASP's OSZICAR for Tl3RhF6 at 12 GPa, and the stress from its OUTCAR, to which the script adds a correction for the finite basis (the Pulay stress):
       N       E                     dE             d eps       ncg     rms          rms(c)
DAV:   1    -0.431362224577E+03   -0.43136E+03   -0.38694E+00  7646   0.191E+01    0.243E+00
DAV:   2    -0.431345637639E+03    0.16587E-01   -0.63679E-01  8208   0.877E+00    0.187E+00
DAV:   3    -0.431316133860E+03    0.29504E-01   -0.94684E-02  9004   0.339E+00    0.882E-01
DAV:   4    -0.431316524647E+03   -0.39079E-03   -0.35575E-02  9512   0.141E+00    0.335E-01
DAV:   5    -0.431316675686E+03   -0.15104E-03   -0.24611E-03  9536   0.466E-01    0.155E-01
DAV:   6    -0.431316727118E+03   -0.51432E-04   -0.31225E-04  9576   0.159E-01    0.298E-02
DAV:   7    -0.431316737682E+03   -0.10564E-04   -0.28021E-05  5512   0.487E-02    0.121E-02
DAV:   8    -0.431316744399E+03   -0.67174E-05   -0.58739E-06  3360   0.310E-02    0.499E-03
DAV:   9    -0.431316746825E+03   -0.24259E-05   -0.41997E-06  3360   0.249E-02
   1 F= -.43131675E+03 E0= -.43131675E+03  d E =-.158509E-77
  in kB     115.92360   115.64299   115.70171     0.00000     0.00000    -0.12730
  external pressure =      115.76 kB  Pullay stress =        0.00 kB

Rh at 12 GPa, as DFT relaxed it:
Fm-3m; a 3.742, b 3.742, c 3.742, α 90.0, β 90.0, γ 90.0
Rh 4a 0.000 0.000 0.000
Rh has 12 neighbours at 2.65 Å.

VASP's OSZICAR for Rh at 12 GPa, and the stress from its OUTCAR, to which the script adds a correction for the finite basis (the Pulay stress):
       N       E                     dE             d eps       ncg     rms          rms(c)
DAV:   1    -0.229319691272E+02   -0.22932E+02   -0.24898E-01  8760   0.790E+00    0.104E+00
DAV:   2    -0.229282161445E+02    0.37530E-02   -0.12286E-02  8776   0.178E+00    0.718E-01
DAV:   3    -0.229278070015E+02    0.40914E-03   -0.66207E-04  9248   0.304E-01    0.465E-01
DAV:   4    -0.229276332625E+02    0.17374E-03   -0.21862E-04  6840   0.195E-01    0.835E-02
DAV:   5    -0.229276339736E+02   -0.71108E-06   -0.61856E-06  9024   0.230E-02    0.281E-02
DAV:   6    -0.229276377693E+02   -0.37958E-05   -0.24248E-06  6848   0.110E-02    0.698E-03
DAV:   7    -0.229276377342E+02    0.35182E-07   -0.40865E-08  5384   0.194E-03
   1 F= -.22927638E+02 E0= -.22924741E+02  d E =-.579311E-02
  in kB     107.75143   107.75143   107.75143     0.00000    -0.00000    -0.00000
  external pressure =      107.75 kB  Pullay stress =        0.00 kB
